# Excerpts of the DFT runs: Sr5Ge2Cl2

Calculated with VASP (r²SCAN+rVV10).

The nominal charges in Sr5Ge2Cl2 are Sr +2, Ge -4 and Cl -1.

VASP, the last line of OSZICAR for every state that had DFT:
polymorph S1, state S3, 36 atoms: 1 F= -.59486046E+03 E0= -.59486046E+03  d E =-.160956E-21
    E0 / atoms = -594.86046 / 36 = -16.52390 eV
polymorph S1, state S1, 36 atoms: 1 F= -.59486009E+03 E0= -.59486009E+03  d E =-.694517E-18
    E0 / atoms = -594.86009 / 36 = -16.52389 eV
polymorph S16, state S16, 36 atoms: 1 F= -.59472643E+03 E0= -.59472643E+03  d E =-.449912E-16
    E0 / atoms = -594.72643 / 36 = -16.52018 eV
polymorph S9, state S9, 54 atoms: 1 F= -.89208036E+03 E0= -.89208036E+03  d E =-.366478E-31
    E0 / atoms = -892.08036 / 54 = -16.52001 eV
polymorph S5, state S5, 36 atoms: 1 F= -.59467643E+03 E0= -.59467643E+03  d E =-.510997E-25
    E0 / atoms = -594.67643 / 36 = -16.51879 eV
polymorph S17, state S17, 54 atoms: 1 F= -.89199757E+03 E0= -.89199757E+03  d E =-.476686E-19
    E0 / atoms = -891.99757 / 54 = -16.51847 eV
polymorph S6, state S6, 54 atoms: 1 F= -.89198653E+03 E0= -.89198653E+03  d E =-.304198E-23
    E0 / atoms = -891.98653 / 54 = -16.51827 eV
polymorph S10, state S4, 36 atoms: 1 F= -.59465454E+03 E0= -.59465454E+03  d E =-.858422E-23
    E0 / atoms = -594.65454 / 36 = -16.51818 eV
polymorph S10, state S10, 18 atoms: 1 F= -.29732711E+03 E0= -.29732711E+03  d E =-.197687E-25
    E0 / atoms = -297.32711 / 18 = -16.51817 eV
polymorph S11, state S11, 54 atoms: 1 F= -.89197040E+03 E0= -.89197040E+03  d E =-.341821E-23
    E0 / atoms = -891.97040 / 54 = -16.51797 eV
polymorph S7, state S7, 36 atoms: 1 F= -.59461341E+03 E0= -.59461341E+03  d E =-.225768E-14
    E0 / atoms = -594.61341 / 36 = -16.51704 eV
polymorph S76, state S76, 18 atoms: 1 F= -.29691692E+03 E0= -.29691692E+03  d E =-.384500E-09
    E0 / atoms = -296.91692 / 18 = -16.49538 eV
polymorph S207, state S207, 18 atoms: 1 F= -.29676697E+03 E0= -.29676697E+03  d E =-.881357E-20
    E0 / atoms = -296.76697 / 18 = -16.48705 eV
polymorph S94, state S94, 36 atoms: 1 F= -.59346401E+03 E0= -.59346401E+03  d E =-.130991E-11
    E0 / atoms = -593.46401 / 36 = -16.48511 eV

VASP's OSZICAR for state S3:
       N       E                     dE             d eps       ncg     rms          rms(c)
DAV:   1    -0.595023628922E+03   -0.59502E+03   -0.11692E+01  3832   0.130E+01    0.582E+01
DAV:   2    -0.594879525701E+03    0.14410E+00   -0.80841E-01  5320   0.478E+00    0.337E+01
DAV:   3    -0.594878528722E+03    0.99698E-03   -0.65775E-01  4824   0.260E+00    0.545E+00
DAV:   4    -0.594858058261E+03    0.20470E-01   -0.19923E-01  5296   0.218E+00    0.461E+00
DAV:   5    -0.594860821335E+03   -0.27631E-02   -0.20559E-02  5884   0.409E-01    0.427E-01
DAV:   6    -0.594860636203E+03    0.18513E-03   -0.58428E-04  4112   0.118E-01    0.301E-01
DAV:   7    -0.594860466373E+03    0.16983E-03   -0.33986E-04  5008   0.957E-02    0.203E-01
DAV:   8    -0.594860464620E+03    0.17534E-05   -0.29067E-05  3032   0.261E-02
   1 F= -.59486046E+03 E0= -.59486046E+03  d E =-.160956E-21

VASP's OUTCAR for state S3, positions and forces, with the atoms in the order Cl Cl Cl Cl Cl Cl Cl Cl Ge Ge Ge Ge Ge Ge Ge Ge Sr Sr Sr Sr Sr Sr Sr Sr Sr Sr Sr Sr Sr Sr Sr Sr Sr Sr Sr Sr:
 POSITION                                       TOTAL-FORCE (eV/Angst)
 -----------------------------------------------------------------------------------
      2.12794      2.98716      3.36153        -0.018732      0.007622     -0.003130
      1.87556      7.52592     12.96122        -0.014471      0.008214      0.000931
      5.02572      6.09576     13.03327         0.018732     -0.007622      0.003130
      5.27810      1.55700      3.43358         0.014471     -0.008214     -0.000931
      5.07474      2.98446     11.54286         0.014471      0.008214     -0.000931
      5.22908      7.52862      4.92399         0.018732      0.007622      0.003130
      2.07892      6.09846      4.85194        -0.014471     -0.008214      0.000931
      1.92458      1.55430     11.47081        -0.018732     -0.007622     -0.003130
      1.38613      4.04229     15.17549        -0.020995      0.019204      0.042541
      1.73956      8.58174      1.12204        -0.005817      0.023463     -0.033038
      1.53620      5.04265      9.23131        -0.005817     -0.023463     -0.033038
      1.58949      0.49917      7.06622        -0.020995     -0.019204      0.042541
      5.61746      4.04028      7.16349         0.005817      0.023463      0.033038
      5.56417      8.58375      9.32859         0.020995      0.019204     -0.042541
      5.76753      5.04063      1.21931         0.020995     -0.019204     -0.042541
      5.41410      0.50119     15.27276         0.005817     -0.023463      0.033038
      5.90177      1.03156      6.35756        -0.032884     -0.024553     -0.004412
      5.79496      5.57024     10.14056        -0.027724     -0.022187      0.003494
      1.25188      8.05136     10.03724         0.032884      0.024553      0.004412
      1.35870      3.51268      6.25424         0.027724      0.022187     -0.003494
      7.17948      6.81365     15.17697         0.004812      0.004729      0.002736
      3.76676      2.27881      0.78371        -0.000582     -0.007964      0.019758
     -0.02582      2.26927      1.21783        -0.004812     -0.004729     -0.002736
      3.38690      6.80412     15.61109         0.000582      0.007964     -0.019758
      2.30054      4.54254     12.22451         0.021373     -0.004907     -0.001402
      2.50390      9.08184      4.11524         0.021373      0.004907     -0.001402
      1.15533      1.02878     14.36351         0.027724     -0.022187     -0.003494
      1.45525      5.57302      1.92797         0.032884     -0.024553      0.004412
      5.99832      8.05414      2.03129        -0.027724      0.022187      0.003494
      5.69841      3.50990     14.46684        -0.032884      0.024553     -0.004412
      3.59026      6.82027      7.50182         0.000582     -0.007964     -0.019758
     -0.22918      2.27219      9.32711        -0.004812      0.004729     -0.002736
      3.56340      2.26266      8.89298        -0.000582      0.007964      0.019758
      7.38284      6.81073      7.06770         0.004812     -0.004729      0.002736
      4.85312      4.54038      4.17029        -0.021373      0.004907      0.001402
      4.64976      0.00108     12.27957        -0.021373     -0.004907      0.001402
 -----------------------------------------------------------------------------------
    total drift:                                0.000000     -0.000000      0.000000
